# A search under pressure: Mg2SbP3O12

DFT here is VASP in r²SCAN+rVV10.

S6 at 15 GPa, as DFT relaxed it:
C2/c; a 13.091, b 7.412, c 7.947, α 90.0, β 116.1, γ 90.0
Mg 8f 0.577 0.747 0.667
Sb 4d 0.750 0.250 0.000
P 4e 0.000 0.891 0.750
P 8f 0.661 0.886 0.083
O 8f 0.916 0.762 0.588
O 8f 0.572 0.486 0.677
O 8f 0.750 0.729 0.748
O 8f 0.909 0.262 0.575
O 8f 0.739 0.992 0.016
O 8f 0.596 0.994 0.158
Mg has 6 O at 1.94–2.07 Å; Sb has 6 O at 1.93–1.98 Å; P has 4 O at 1.48–1.59 Å.

VASP's OSZICAR for S6 at 15 GPa, and the stress from its OUTCAR, to which the script adds a correction for the finite basis (the Pulay stress):
       N       E                     dE             d eps       ncg     rms          rms(c)
DAV:   1    -0.345002473922E+03   -0.34500E+03   -0.69813E+00  9400   0.196E+01    0.386E+00
DAV:   2    -0.344899520943E+03    0.10295E+00   -0.59591E-01  9640   0.672E+00    0.229E+00
DAV:   3    -0.344897973347E+03    0.15476E-02   -0.15365E-01 10008   0.293E+00    0.130E+00
DAV:   4    -0.344897015007E+03    0.95834E-03   -0.19132E-02  9720   0.127E+00    0.557E-01
DAV:   5    -0.344896950298E+03    0.64709E-04   -0.23383E-03  9824   0.633E-01    0.917E-02
DAV:   6    -0.344896875243E+03    0.75055E-04   -0.29681E-04  9688   0.140E-01    0.105E-01
DAV:   7    -0.344896868960E+03    0.62826E-05   -0.27580E-05  5288   0.302E-02
   1 F= -.34489687E+03 E0= -.34489687E+03  d E =-.118317E-33
  in kB     147.26224   147.56292   147.63948    -0.00000     0.00000     0.16530
  external pressure =      147.49 kB  Pullay stress =        0.00 kB

S1 at 15 GPa, as DFT relaxed it:
P-1; a 7.398, b 7.545, c 7.958, α 112.7, β 90.0, γ 119.4
Mg 2i 0.662 0.322 0.339
Mg 1a 0.000 0.000 0.000
Mg 1f 0.500 0.000 0.500
Sb 2i 0.835 0.668 0.171
P 2i 0.940 0.164 0.418
P 2i 0.385 0.501 0.257
P 2i 0.288 0.842 0.086
O 2i 0.151 0.330 0.582
O 2i 0.986 0.998 0.255
O 2i 0.189 0.341 0.080
O 2i 0.343 0.663 0.406
O 2i 0.919 0.307 0.344
O 2i 0.419 0.356 0.316
O 2i 0.774 0.022 0.491
O 2i 0.563 0.642 0.177
O 2i 0.483 0.987 0.243
O 2i 0.313 0.662 0.919
O 2i 0.243 0.971 0.011
O 2i 0.102 0.687 0.152
Mg has 6 O at 1.92–2.11 Å; Sb has 6 O at 1.92–1.98 Å; P has 4 O at 1.47–1.59 Å.

VASP's OSZICAR for S1 at 15 GPa, and the stress from its OUTCAR, to which the script adds a correction for the finite basis (the Pulay stress):
       N       E                     dE             d eps       ncg     rms          rms(c)
DAV:   1    -0.344960595487E+03   -0.34496E+03   -0.70524E+00 14400   0.198E+01    0.392E+00
DAV:   2    -0.344854117586E+03    0.10648E+00   -0.58897E-01 14792   0.685E+00    0.229E+00
DAV:   3    -0.344852593680E+03    0.15239E-02   -0.14757E-01 15336   0.300E+00    0.132E+00
DAV:   4    -0.344851880025E+03    0.71366E-03   -0.17661E-02 14968   0.119E+00    0.554E-01
DAV:   5    -0.344851856068E+03    0.23957E-04   -0.23194E-03 14896   0.632E-01    0.932E-02
DAV:   6    -0.344851770253E+03    0.85815E-04   -0.32210E-04 14544   0.162E-01    0.107E-01
DAV:   7    -0.344851766614E+03    0.36390E-05   -0.38133E-05  8520   0.362E-02
   1 F= -.34485177E+03 E0= -.34485177E+03  d E =-.253607E-15
  in kB     147.51508   147.00882   147.82733     0.12538     0.21089    -0.03862
  external pressure =      147.45 kB  Pullay stress =        0.00 kB

S295 at 15 GPa, as DFT relaxed it:
P-1; a 7.224, b 7.250, c 7.330, α 93.2, β 113.8, γ 101.5
Mg 2i 0.986 0.521 0.198
Mg 2i 0.622 0.854 0.530
Sb 2i 0.704 0.809 0.152
P 2i 0.586 0.543 0.754
P 2i 0.259 0.860 0.096
P 2i 0.065 0.795 0.579
O 2i 0.272 0.511 0.327
O 2i 0.862 0.375 0.350
O 2i 0.416 0.822 0.011
O 2i 0.811 0.963 0.994
O 2i 0.074 0.692 0.018
O 2i 0.690 0.573 0.996
O 2i 0.598 0.642 0.310
O 2i 0.977 0.767 0.339
O 2i 0.914 0.851 0.647
O 2i 0.515 0.716 0.696
O 2i 0.741 0.025 0.349
O 2i 0.358 0.904 0.322
Mg has 6 O at 1.91–2.18 Å; Sb has 6 O at 1.92–1.99 Å; P has 4 O at 1.47–1.60 Å.

VASP's OSZICAR for S295 at 15 GPa, and the stress from its OUTCAR, to which the script adds a correction for the finite basis (the Pulay stress):
       N       E                     dE             d eps       ncg     rms          rms(c)
DAV:   1    -0.343929509108E+03   -0.34393E+03   -0.69525E+00 19864   0.197E+01    0.383E+00
DAV:   2    -0.343824240330E+03    0.10527E+00   -0.62209E-01 20384   0.706E+00    0.229E+00
DAV:   3    -0.343823426802E+03    0.81353E-03   -0.15213E-01 21304   0.303E+00    0.135E+00
DAV:   4    -0.343822817368E+03    0.60943E-03   -0.19467E-02 20760   0.125E+00    0.565E-01
DAV:   5    -0.343822650940E+03    0.16643E-03   -0.27375E-03 21040   0.691E-01    0.956E-02
DAV:   6    -0.343822590495E+03    0.60445E-04   -0.32875E-04 20000   0.157E-01    0.110E-01
DAV:   7    -0.343822585345E+03    0.51495E-05   -0.42134E-05 12096   0.377E-02
   1 F= -.34382259E+03 E0= -.34382259E+03  d E =-.454007E-29
  in kB     146.98325   147.57136   147.77197     0.63628     0.27256     0.04011
  external pressure =      147.44 kB  Pullay stress =        0.00 kB

SbPO5 at 15 GPa, as DFT relaxed it:
P4/n (origin choice 1); a 6.078, b 6.078, c 3.747, α 90.0, β 90.0, γ 90.0
Sb 2c 0.500 0.000 0.731
P 2b 0.000 0.000 0.500
O 2c 0.000 0.500 0.772
O 8g 0.919 0.188 0.266
Sb has 6 O at 1.86–1.96 Å; P has 4 O at 1.52 Å.

VASP's OSZICAR for SbPO5 at 15 GPa, and the stress from its OUTCAR, to which the script adds a correction for the finite basis (the Pulay stress):
       N       E                     dE             d eps       ncg     rms          rms(c)
DAV:   1    -0.152721986236E+03   -0.15272E+03   -0.26590E+00  6328   0.248E+01    0.246E+00
DAV:   2    -0.152702979575E+03    0.19007E-01   -0.29158E-01  6520   0.748E+00    0.160E+00
DAV:   3    -0.152702329480E+03    0.65010E-03   -0.63357E-02  6628   0.384E+00    0.871E-01
DAV:   4    -0.152701626842E+03    0.70264E-03   -0.88790E-03  6472   0.154E+00    0.535E-01
DAV:   5    -0.152701697553E+03   -0.70711E-04   -0.11110E-03  6560   0.905E-01    0.134E-01
DAV:   6    -0.152701622413E+03    0.75140E-04   -0.21420E-04  6176   0.324E-01    0.114E-01
DAV:   7    -0.152701612400E+03    0.10012E-04   -0.13961E-05  3704   0.297E-02    0.695E-02
DAV:   8    -0.152701603483E+03    0.89174E-05   -0.27045E-06  3184   0.675E-02    0.250E-02
DAV:   9    -0.152701600044E+03    0.34390E-05   -0.24933E-06  2864   0.342E-02
   1 F= -.15270160E+03 E0= -.15270160E+03  d E =-.370291E-12
  in kB     146.60672   146.60672   146.71339    -0.00124     0.00000     0.00000
  external pressure =      146.64 kB  Pullay stress =        0.00 kB

Mg2P2O7 at 15 GPa, as DFT relaxed it:
C2/c; a 7.102, b 6.187, c 9.326, α 90.0, β 94.2, γ 90.0
Mg 8f 0.410 0.854 0.595
P 8f 0.852 0.878 0.636
O 4e 0.500 0.522 0.250
O 8f 0.441 0.825 0.083
O 8f 0.824 0.939 0.030
O 8f 0.327 0.165 0.291
Mg has 6 O at 1.96–2.08 Å; P has 4 O at 1.51–1.57 Å.

VASP's OSZICAR for Mg2P2O7 at 15 GPa, and the stress from its OUTCAR, to which the script adds a correction for the finite basis (the Pulay stress):
       N       E                     dE             d eps       ncg     rms          rms(c)
DAV:   1    -0.193487581315E+03   -0.19349E+03   -0.42733E+00  5792   0.191E+01    0.248E+00
DAV:   2    -0.193476313339E+03    0.11268E-01   -0.18063E-01  6000   0.479E+00    0.175E+00
DAV:   3    -0.193476260362E+03    0.52977E-04   -0.59888E-02  6560   0.181E+00    0.631E-01
DAV:   4    -0.193474414663E+03    0.18457E-02   -0.79231E-03  6624   0.127E+00    0.228E-01
DAV:   5    -0.193474518849E+03   -0.10419E-03   -0.20781E-03  5792   0.234E-01    0.702E-02
DAV:   6    -0.193474465726E+03    0.53124E-04   -0.55817E-04  6600   0.328E-01    0.446E-02
DAV:   7    -0.193474455660E+03    0.10066E-04   -0.16252E-04  6456   0.118E-01    0.277E-02
DAV:   8    -0.193474445655E+03    0.10005E-04   -0.36959E-05  5760   0.567E-02    0.491E-03
DAV:   9    -0.193474444858E+03    0.79750E-06   -0.11180E-05  3464   0.163E-02
   1 F= -.19347444E+03 E0= -.19347444E+03  d E =-.774778E-15
  in kB     147.59167   147.24394   146.90963     0.00000     0.00000    -0.08252
  external pressure =      147.25 kB  Pullay stress =        0.00 kB
